# Thermal expansion and heat capacity: FeCuNiO3, polymorph S252

The nominal charges in FeCuNiO3 are Fe +2, Cu +2, Ni +2 and O -2.

Thermal expansion and heat capacity of polymorph S252, from harmonic phonons in the learned potential
| At 300 K | Value | Error bar | The bar covers |
| --- | --- | --- | --- |
| Volume expansion, first order (10⁻⁶/K) | 21.2 | ±3.1 | supercell, mesh and strain; the two theories |
| Volume expansion, quasi-harmonic over volume (10⁻⁶/K) | 24.3 | ±3.1 | the two theories; the fit's range |
| Grüneisen parameter, αBV/Cv | 1.16 | ±0.17 | supercell, mesh and strain; the two theories |
| Cp (J/(K mol of atoms)) | 19.92 | ±0.04 | supercell, mesh and strain; the expansion's bar |
| Vibrational entropy (J/(K mol of atoms)) | 20.70 | ±0.01 | supercell, mesh and strain |
| Static bulk modulus (GPa) | 172.1 | ±0.1 | supercell, mesh and strain |
| Bulk modulus, quasi-harmonic over volume (GPa) | 161.9 | ±0.2 | the fit's range |
| Cp (J/(g K)) | 0.529 | ±0.001 | supercell, mesh and strain; the expansion's bar |
| Debye temperature of the hot limit, from the mean square frequency (K) | 697 | not calculated | nothing |

Linear expansion of S252 at 300 K, to first order (10⁻⁶/K)
| Run | Along a | Along b | Along c | Least principal value | Middle | Greatest |
| --- | --- | --- | --- | --- | --- | --- |
| Main | 8.4 | 9.1 | 3.7 | 3.6 | 8.4 | 9.2 |
| Repeated with other settings | 8.5 | 9.2 | 3.6 | 3.6 | 8.5 | 9.3 |

Against temperature
| T (K) | Volume expansion, first order (10⁻⁶/K) | Volume expansion, quasi-harmonic over volume (10⁻⁶/K) | Cp, first order (J/(g K)) | Bulk modulus, quasi-harmonic over volume (GPa) |
| --- | --- | --- | --- | --- |
| 100 | 6.5 | 7.8 | 0.222 | 167.3 |
| 200 | 16.1 | 18.4 | 0.424 | 164.9 |
| 300 | 21.2 | 24.3 | 0.529 | 161.9 |
| 400 | 23.8 | 27.7 | 0.583 | 158.7 |
| 600 | 26.0 | 31.8 | 0.632 | 152.1 |
| 900 | 27.1 | 36.2 | 0.662 | 141.5 |

Sources of the error bar on the first-order volume expansion of S252, added in quadrature
| Source | Arithmetic | Change (10⁻⁶/K) |
| --- | --- | --- |
| supercell, mesh and strain | 21.48 − 21.25 | 0.23 |
| the two theories | 24.31 − 21.25 | 3.06 |

Limits and warnings
No bar covers anharmonicity beyond the quasi-harmonic level or the functional's error.
The potential has no spins, so magnetic order, its heat capacity and its coupling to the lattice are left out.
No separate long-range electric term is added to the phonons, so the splitting of longitudinal from transverse optical modes is missing at Γ and rough near it.
Values above room temperature assume that the phase survives. The electrons' heat capacity is left out.

Wall time and hardware
The relaxation and the phonons at rest, under strain and at each volume, with their tests, in the learned potential, for S252 (48 atoms in the cell): 495 s on one H100 and 20 CPU cores, both shared with up to five other calculations.
